# A comparison of methods: Cs5K5Rb6Tl5Au6Cl18F9 (part 2 of 2)

The nominal charges in Cs5K5Rb6Tl5Au6Cl18F9 are Cs +1, K +1, Rb +1, Tl +1, Au +1, Cl -1 and F -1.

VASP's OUTCAR for RbCl, relaxed in r2SCAN+rVV10
  FREE ENERGIE OF THE ION-ELECTRON SYSTEM (eV)
  ---------------------------------------------------
  free  energy   TOTEN  =       -26.12960870 eV
  energy  without entropy=      -26.12960870  energy(sigma->0) =      -26.12960870
  in kB      -0.24922    -0.24922    -0.24922    -0.00000     0.00000     0.00000
  external pressure =       -0.25 kB  Pullay stress =        0.00 kB
 VOLUME and BASIS-vectors are now :
 -----------------------------------------------------------------------------
  energy-cutoff  :      600.00
  volume of cell :       70.36
      direct lattice vectors                 reciprocal lattice vectors
    -0.000000000  3.276727248  3.276727248    -0.152591279  0.152591279  0.152591279
     3.276727248 -0.000000000  3.276727248     0.152591279 -0.152591279  0.152591279
     3.276727248  3.276727248 -0.000000000     0.152591279  0.152591279 -0.152591279
  length of vectors
     4.633992114  4.633992114  4.633992114     0.264295847  0.264295847  0.264295847

VASP's OUTCAR for TlCl, relaxed in r2SCAN+D3(BJ)
  FREE ENERGIE OF THE ION-ELECTRON SYSTEM (eV)
  ---------------------------------------------------
  free  energy   TOTEN  =       -61.70863258 eV
  energy  without entropy=      -61.70863258  energy(sigma->0) =      -61.70863258
 Edisp (eV)   -0.23981
  in kB      -0.31745    -0.31745    -0.31745    -0.00000    -0.00000    -0.00000
  external pressure =       -0.32 kB  Pullay stress =        0.00 kB
 VOLUME and BASIS-vectors are now :
 -----------------------------------------------------------------------------
  energy-cutoff  :      600.00
  volume of cell :       55.27
      direct lattice vectors                 reciprocal lattice vectors
     3.809237956 -0.000000000  0.000000000     0.262519699  0.000000000  0.000000000
     0.000000000  3.809237956  0.000000000     0.000000000  0.262519699 -0.000000000
     0.000000000  0.000000000  3.809237956    -0.000000000  0.000000000  0.262519699
  length of vectors
     3.809237956  3.809237956  3.809237956     0.262519699  0.262519699  0.262519699

VASP's OUTCAR for TlCl, relaxed in r2SCAN+D4
  FREE ENERGIE OF THE ION-ELECTRON SYSTEM (eV)
  ---------------------------------------------------
  free  energy   TOTEN  =       -61.68640586 eV
  energy  without entropy=      -61.68640586  energy(sigma->0) =      -61.68640586
  Edisp (eV):   -0.21504
  in kB      -1.61316    -1.61316    -1.61316     0.00000    -0.00000     0.00000
  external pressure =       -1.61 kB  Pullay stress =        0.00 kB
 VOLUME and BASIS-vectors are now :
 -----------------------------------------------------------------------------
  energy-cutoff  :      600.00
  volume of cell :       56.31
      direct lattice vectors                 reciprocal lattice vectors
     3.832869659  0.000000000  0.000000000     0.260901123  0.000000000  0.000000000
     0.000000000  3.832869659  0.000000000     0.000000000  0.260901123  0.000000000
     0.000000000  0.000000000  3.832869659     0.000000000  0.000000000  0.260901123
  length of vectors
     3.832869659  3.832869659  3.832869659     0.260901123  0.260901123  0.260901123

VASP's OUTCAR for TlCl, relaxed in r2SCAN+rVV10
  FREE ENERGIE OF THE ION-ELECTRON SYSTEM (eV)
  ---------------------------------------------------
  free  energy   TOTEN  =       -60.76020097 eV
  energy  without entropy=      -60.76020097  energy(sigma->0) =      -60.76020097
  in kB      -0.16039    -0.16039    -0.16039    -0.00000    -0.00000    -0.00000
  external pressure =       -0.16 kB  Pullay stress =        0.00 kB
 VOLUME and BASIS-vectors are now :
 -----------------------------------------------------------------------------
  energy-cutoff  :      600.00
  volume of cell :       54.68
      direct lattice vectors                 reciprocal lattice vectors
     3.795495733 -0.000000000  0.000000000     0.263470195  0.000000000  0.000000000
     0.000000000  3.795495733  0.000000000     0.000000000  0.263470195 -0.000000000
     0.000000000  0.000000000  3.795495733    -0.000000000  0.000000000  0.263470195
  length of vectors
     3.795495733  3.795495733  3.795495733     0.263470195  0.263470195  0.263470195

VASP's OUTCAR for Au, relaxed in r2SCAN+D3(BJ)
  FREE ENERGIE OF THE ION-ELECTRON SYSTEM (eV)
  ---------------------------------------------------
  free  energy   TOTEN  =       -50.19988964 eV
  energy  without entropy=      -50.19871624  energy(sigma->0) =      -50.19930294
 Edisp (eV)   -0.31225
  in kB      -0.00327    -0.00327    -0.00327     0.00000    -0.00000     0.00000
  external pressure =       -0.00 kB  Pullay stress =        0.00 kB
 VOLUME and BASIS-vectors are now :
 -----------------------------------------------------------------------------
  energy-cutoff  :      600.00
  volume of cell :       17.21
      direct lattice vectors                 reciprocal lattice vectors
     0.000000000  2.049155193  2.049155193    -0.244002993  0.244002993  0.244002993
     2.049155193  0.000000000  2.049155193     0.244002993 -0.244002993  0.244002993
     2.049155193  2.049155193  0.000000000     0.244002993  0.244002993 -0.244002993
  length of vectors
     2.897943066  2.897943066  2.897943066     0.422625581  0.422625581  0.422625581

VASP's OUTCAR for Au, relaxed in r2SCAN+D4
  FREE ENERGIE OF THE ION-ELECTRON SYSTEM (eV)
  ---------------------------------------------------
  free  energy   TOTEN  =       -50.11565613 eV
  energy  without entropy=      -50.11439968  energy(sigma->0) =      -50.11502791
  Edisp (eV):   -0.22613
  in kB       0.03911     0.03911     0.03911     0.00000     0.00000    -0.00000
  external pressure =        0.04 kB  Pullay stress =        0.00 kB
 VOLUME and BASIS-vectors are now :
 -----------------------------------------------------------------------------
  energy-cutoff  :      600.00
  volume of cell :       17.33
      direct lattice vectors                 reciprocal lattice vectors
    -0.000000000  2.053961298  2.053961298    -0.243432045  0.243432045  0.243432045
     2.053961298  0.000000000  2.053961298     0.243432045 -0.243432045  0.243432045
     2.053961298  2.053961298  0.000000000     0.243432045  0.243432045 -0.243432045
  length of vectors
     2.904739924  2.904739924  2.904739924     0.421636671  0.421636671  0.421636671

VASP's OUTCAR for Au, relaxed in r2SCAN+rVV10
  FREE ENERGIE OF THE ION-ELECTRON SYSTEM (eV)
  ---------------------------------------------------
  free  energy   TOTEN  =       -49.42732926 eV
  energy  without entropy=      -49.42616335  energy(sigma->0) =      -49.42674630
  in kB      -0.28777    -0.28777    -0.28777     0.00000    -0.00000    -0.00000
  external pressure =       -0.29 kB  Pullay stress =        0.00 kB
 VOLUME and BASIS-vectors are now :
 -----------------------------------------------------------------------------
  energy-cutoff  :      600.00
  volume of cell :       17.27
      direct lattice vectors                 reciprocal lattice vectors
    -0.000000000  2.051378693  2.051378693    -0.243738517  0.243738517  0.243738517
     2.051378693 -0.000000000  2.051378693     0.243738517 -0.243738517  0.243738517
     2.051378693  2.051378693  0.000000000     0.243738517  0.243738517 -0.243738517
  length of vectors
     2.901087569  2.901087569  2.901087569     0.422167495  0.422167495  0.422167495

VASP's OUTCAR for Cs3TlCl6, relaxed in r2SCAN+D3(BJ)
  FREE ENERGIE OF THE ION-ELECTRON SYSTEM (eV)
  ---------------------------------------------------
  free  energy   TOTEN  =     -1505.63706148 eV
  energy  without entropy=    -1505.63706148  energy(sigma->0) =    -1505.63706148
 Edisp (eV)   -7.28632
  in kB      -0.30866    -0.35209    -0.15161    -0.00000     0.00000     0.00000
  external pressure =       -0.27 kB  Pullay stress =        0.00 kB
 VOLUME and BASIS-vectors are now :
 -----------------------------------------------------------------------------
  energy-cutoff  :      600.00
  volume of cell :     2745.96
      direct lattice vectors                 reciprocal lattice vectors
     8.108250434  0.000000000  0.000000000     0.123331168  0.000000000  0.000000000
     0.000000000 12.876622017  0.000000000     0.000000000  0.077660119  0.000000000
     0.000000000  0.000000000 26.300590429     0.000000000  0.000000000  0.038021960
  length of vectors
     8.108250434 12.876622017 26.300590429     0.123331168  0.077660119  0.038021960

VASP's OUTCAR for Cs3TlCl6, relaxed in r2SCAN+D4
  FREE ENERGIE OF THE ION-ELECTRON SYSTEM (eV)
  ---------------------------------------------------
  free  energy   TOTEN  =     -1502.99908165 eV
  energy  without entropy=    -1502.99908165  energy(sigma->0) =    -1502.99908165
  Edisp (eV):   -4.59201
  in kB      -0.19206    -0.23891    -0.06723     0.00000     0.00000     0.00000
  external pressure =       -0.17 kB  Pullay stress =        0.00 kB
 VOLUME and BASIS-vectors are now :
 -----------------------------------------------------------------------------
  energy-cutoff  :      600.00
  volume of cell :     2772.53
      direct lattice vectors                 reciprocal lattice vectors
     8.136704075  0.000000000  0.000000000     0.122899886  0.000000000  0.000000000
     0.000000000 12.933028093  0.000000000     0.000000000  0.077321412  0.000000000
     0.000000000  0.000000000 26.346753331     0.000000000  0.000000000  0.037955341
  length of vectors
     8.136704075 12.933028093 26.346753331     0.122899886  0.077321412  0.037955341

VASP's OUTCAR for Cs3TlCl6, relaxed in r2SCAN+rVV10
  FREE ENERGIE OF THE ION-ELECTRON SYSTEM (eV)
  ---------------------------------------------------
  free  energy   TOTEN  =     -1474.23452917 eV
  energy  without entropy=    -1474.23452917  energy(sigma->0) =    -1474.23452917
  in kB      -0.15972    -0.18299     0.20084    -0.00000     0.00000     0.00000
  external pressure =       -0.05 kB  Pullay stress =        0.00 kB
 VOLUME and BASIS-vectors are now :
 -----------------------------------------------------------------------------
  energy-cutoff  :      600.00
  volume of cell :     2707.08
      direct lattice vectors                 reciprocal lattice vectors
     8.070012819  0.000000000  0.000000000     0.123915540  0.000000000  0.000000000
     0.000000000 12.791510457  0.000000000     0.000000000  0.078176850  0.000000000
     0.000000000  0.000000000 26.224378292     0.000000000  0.000000000  0.038132458
  length of vectors
     8.070012819 12.791510457 26.224378292     0.123915540  0.078176850  0.038132458

VASP's OUTCAR for Cs2KTlF6, relaxed in r2SCAN+D3(BJ)
  FREE ENERGIE OF THE ION-ELECTRON SYSTEM (eV)
  ---------------------------------------------------
  free  energy   TOTEN  =      -161.06097179 eV
  energy  without entropy=     -161.06097179  energy(sigma->0) =     -161.06097179
 Edisp (eV)   -0.61958
  in kB      -1.76883    -1.76939    -1.73851    -0.00198    -0.02143     0.03106
  external pressure =       -1.76 kB  Pullay stress =        0.00 kB
 VOLUME and BASIS-vectors are now :
 -----------------------------------------------------------------------------
  energy-cutoff  :      600.00
  volume of cell :      204.29
      direct lattice vectors                 reciprocal lattice vectors
     6.588934657  0.002378669  0.002208366     0.151821684 -0.086478631 -0.062240474
     3.264189957  5.728433605  0.003016064    -0.000042798  0.174623978 -0.060396853
     3.287449357  1.873833356  5.415440026    -0.000061888 -0.000061990  0.184716220
  length of vectors
     6.588935456  6.593170462  6.606479047     0.185478446  0.184773687  0.184716241

VASP's OUTCAR for Cs2KTlF6, relaxed in r2SCAN+D4
  FREE ENERGIE OF THE ION-ELECTRON SYSTEM (eV)
  ---------------------------------------------------
  free  energy   TOTEN  =      -160.80437297 eV
  energy  without entropy=     -160.80437297  energy(sigma->0) =     -160.80437297
  Edisp (eV):   -0.35995
  in kB      -1.73793    -1.73247    -1.69674    -0.00374    -0.02184     0.02713
  external pressure =       -1.72 kB  Pullay stress =        0.00 kB
 VOLUME and BASIS-vectors are now :
 -----------------------------------------------------------------------------
  energy-cutoff  :      600.00
  volume of cell :      205.54
      direct lattice vectors                 reciprocal lattice vectors
     6.603274151  0.002867774  0.002369416     0.151499799 -0.086314237 -0.062115300
     3.271714871  5.739911331  0.003671820    -0.000054056  0.174288103 -0.060297642
     3.294869923  1.878292033  5.426179773    -0.000066118 -0.000080248  0.184359645
  length of vectors
     6.603275199  6.606868681  6.620239853     0.185096319  0.184423837  0.184359675

VASP's OUTCAR for Cs2KTlF6, relaxed in r2SCAN+rVV10
  FREE ENERGIE OF THE ION-ELECTRON SYSTEM (eV)
  ---------------------------------------------------
  free  energy   TOTEN  =      -157.37482533 eV
  energy  without entropy=     -157.37482533  energy(sigma->0) =     -157.37482533
  in kB      -1.34728    -1.47506    -1.61501     0.06603     0.09285     0.02231
  external pressure =       -1.48 kB  Pullay stress =        0.00 kB
 VOLUME and BASIS-vectors are now :
 -----------------------------------------------------------------------------
  energy-cutoff  :      600.00
  volume of cell :      202.13
      direct lattice vectors                 reciprocal lattice vectors
     6.560368187  0.005724323  0.002221617     0.152527139 -0.086574632 -0.062390365
     3.242996405  5.710926861  0.003583461    -0.000132418  0.175216046 -0.060442126
     3.267261316  1.865074498  5.399517741    -0.000062669 -0.000080664  0.185267509
  length of vectors
     6.560371061  6.567474716  6.580903526     0.186151155  0.185348135  0.185267537

VASP's OUTCAR for KRb2TlF6, relaxed in r2SCAN+D3(BJ)
  FREE ENERGIE OF THE ION-ELECTRON SYSTEM (eV)
  ---------------------------------------------------
  free  energy   TOTEN  =      -279.48515103 eV
  energy  without entropy=     -279.48515103  energy(sigma->0) =     -279.48515103
 Edisp (eV)   -1.24054
  in kB      -1.86403    -1.88322    -1.86348     0.00000     0.00000    -0.01461
  external pressure =       -1.87 kB  Pullay stress =        0.00 kB
 VOLUME and BASIS-vectors are now :
 -----------------------------------------------------------------------------
  energy-cutoff  :      600.00
  volume of cell :      385.37
      direct lattice vectors                 reciprocal lattice vectors
     6.417036781  0.000000000 -0.000697198     0.155835136  0.000000000 -0.000290367
     0.000000000  6.583362305  0.000000000     0.000000000  0.151898066  0.000000000
     0.016997212  0.000000000  9.122106458     0.000011910  0.000000000  0.109623781
  length of vectors
     6.417036819  6.583362305  9.122122293     0.155835406  0.151898066  0.109623781

VASP's OUTCAR for KRb2TlF6, relaxed in r2SCAN+D4
  FREE ENERGIE OF THE ION-ELECTRON SYSTEM (eV)
  ---------------------------------------------------
  free  energy   TOTEN  =      -278.91844632 eV
  energy  without entropy=     -278.91844632  energy(sigma->0) =     -278.91844632
  Edisp (eV):   -0.66676
  in kB      -1.79809    -1.81547    -1.79627     0.00000     0.00000    -0.03090
  external pressure =       -1.80 kB  Pullay stress =        0.00 kB
 VOLUME and BASIS-vectors are now :
 -----------------------------------------------------------------------------
  energy-cutoff  :      600.00
  volume of cell :      388.09
      direct lattice vectors                 reciprocal lattice vectors
     6.434990068  0.000000000 -0.002436685     0.155400301  0.000000000 -0.000247724
     0.000000000  6.596440798  0.000000000     0.000000000  0.151596904  0.000000000
     0.014574208  0.000000000  9.142596553     0.000041417  0.000000000  0.109378051
  length of vectors
     6.434990529  6.596440798  9.142608170     0.155400499  0.151596904  0.109378059

VASP's OUTCAR for KRb2TlF6, relaxed in r2SCAN+rVV10
  FREE ENERGIE OF THE ION-ELECTRON SYSTEM (eV)
  ---------------------------------------------------
  free  energy   TOTEN  =      -272.49443353 eV
  energy  without entropy=     -272.49443353  energy(sigma->0) =     -272.49443353
  in kB      -1.37631    -0.93204    -1.33352     0.00000     0.00000     0.05691
  external pressure =       -1.21 kB  Pullay stress =        0.00 kB
 VOLUME and BASIS-vectors are now :
 -----------------------------------------------------------------------------
  energy-cutoff  :      600.00
  volume of cell :      382.03
      direct lattice vectors                 reciprocal lattice vectors
     6.394680582 -0.000000000  0.003240026     0.156380093  0.000000000 -0.000229071
    -0.000000000  6.570438351  0.000000000     0.000000000  0.152196847  0.000000000
     0.013318917 -0.000000000  9.092436477    -0.000055725 -0.000000000  0.109981603
  length of vectors
     6.394681402  6.570438351  9.092446232     0.156380260  0.152196847  0.109981617

VASP's OUTCAR for Rb3TlCl6, relaxed in r2SCAN+D3(BJ)
  FREE ENERGIE OF THE ION-ELECTRON SYSTEM (eV)
  ---------------------------------------------------
  free  energy   TOTEN  =      -625.24301585 eV
  energy  without entropy=     -625.24301585  energy(sigma->0) =     -625.24301585
 Edisp (eV)   -3.79898
  in kB      -0.19397    -0.26016    -0.28410     0.00000     0.00000     0.01896
  external pressure =       -0.25 kB  Pullay stress =        0.00 kB
 VOLUME and BASIS-vectors are now :
 -----------------------------------------------------------------------------
  energy-cutoff  :      600.00
  volume of cell :     1239.31
      direct lattice vectors                 reciprocal lattice vectors
     0.000000000  7.897307175  0.000000000     0.000000000  0.126625441  0.000000000
    -3.811012321  0.000000000 11.872634920     0.000059786  0.000000000  0.084246492
    13.220604419  0.000000000 -0.009382000     0.075656741  0.000000000  0.024285154
  length of vectors
     7.897307175 12.469293278 13.220607748     0.126625441  0.084246513  0.079458865

VASP's OUTCAR for Rb3TlCl6, relaxed in r2SCAN+D4
  FREE ENERGIE OF THE ION-ELECTRON SYSTEM (eV)
  ---------------------------------------------------
  free  energy   TOTEN  =      -623.69683737 eV
  energy  without entropy=     -623.69683737  energy(sigma->0) =     -623.69683737
  Edisp (eV):   -2.22106
  in kB      -0.03509    -0.09733    -0.06313     0.00000     0.00000     0.00507
  external pressure =       -0.07 kB  Pullay stress =        0.00 kB
 VOLUME and BASIS-vectors are now :
 -----------------------------------------------------------------------------
  energy-cutoff  :      600.00
  volume of cell :     1252.35
      direct lattice vectors                 reciprocal lattice vectors
     0.000000000  7.927766162  0.000000000     0.000000000  0.126138937  0.000000000
    -3.819726718  0.000000000 11.916213747     0.000043164 -0.000000000  0.083933109
    13.258886610 -0.000000000 -0.006818526     0.075433549 -0.000000000  0.024180125
  length of vectors
     7.927766162 12.513451253 13.258888363     0.126138937  0.083933121  0.079214259

VASP's OUTCAR for Rb3TlCl6, relaxed in r2SCAN+rVV10
  FREE ENERGIE OF THE ION-ELECTRON SYSTEM (eV)
  ---------------------------------------------------
  free  energy   TOTEN  =      -610.92582139 eV
  energy  without entropy=     -610.92582139  energy(sigma->0) =     -610.92582139
  in kB       0.11302    -0.05112    -0.04269     0.00000     0.00000    -0.00558
  external pressure =        0.01 kB  Pullay stress =        0.00 kB
 VOLUME and BASIS-vectors are now :
 -----------------------------------------------------------------------------
  energy-cutoff  :      600.00
  volume of cell :     1227.63
      direct lattice vectors                 reciprocal lattice vectors
     0.000000000  7.873847998  0.000000000     0.000000000  0.127002706  0.000000000
    -3.793589173 -0.000000000 11.818955783     0.000005738 -0.000000000  0.084611685
    13.192038984  0.000000000 -0.000894557     0.075804943 -0.000000000  0.024331491
  length of vectors
     7.873847998 12.412857633 13.192039014     0.127002706  0.084611685  0.079614137

VASP's OUTCAR for Cs2RbTlCl6, relaxed in r2SCAN+D3(BJ)
  FREE ENERGIE OF THE ION-ELECTRON SYSTEM (eV)
  ---------------------------------------------------
  free  energy   TOTEN  =      -710.09699989 eV
  energy  without entropy=     -710.09699989  energy(sigma->0) =     -710.09699989
 Edisp (eV)   -3.64559
  in kB      -0.35664    -0.31941    -0.23726     0.01718     0.00881     0.00627
  external pressure =       -0.30 kB  Pullay stress =        0.00 kB
 VOLUME and BASIS-vectors are now :
 -----------------------------------------------------------------------------
  energy-cutoff  :      600.00
  volume of cell :     1342.17
      direct lattice vectors                 reciprocal lattice vectors
     7.828633532  0.003687947 -0.004675547     0.127755051  0.004688885  0.035240212
    -0.491772951 13.354261650  0.005955857    -0.000025965  0.074874556  0.015583535
    -3.443377861 -2.673325866 12.838850997     0.000046537 -0.000033026  0.077894194
  length of vectors
     7.828635797 13.363314720 13.558746889     0.132609242  0.076479059  0.077894215

VASP's OUTCAR for Cs2RbTlCl6, relaxed in r2SCAN+D4
  FREE ENERGIE OF THE ION-ELECTRON SYSTEM (eV)
  ---------------------------------------------------
  free  energy   TOTEN  =      -708.72475810 eV
  energy  without entropy=     -708.72475810  energy(sigma->0) =     -708.72475810
  Edisp (eV):   -2.25008
  in kB       0.05852     0.11589     0.12024     0.08420     0.07272    -0.00966
  external pressure =        0.10 kB  Pullay stress =        0.00 kB
 VOLUME and BASIS-vectors are now :
 -----------------------------------------------------------------------------
  energy-cutoff  :      600.00
  volume of cell :     1352.39
      direct lattice vectors                 reciprocal lattice vectors
     7.850223971  0.004546772 -0.006617661     0.127411869  0.004668322  0.035199138
    -0.491680514 13.391015717  0.003760253    -0.000030129  0.074671458  0.015564158
    -3.456332178 -2.683312192 12.866914899     0.000065539 -0.000019421  0.077732263
  length of vectors
     7.850228077 13.400039769 13.590581130     0.132266991  0.076276277  0.077732293

VASP's OUTCAR for Cs2RbTlCl6, relaxed in r2SCAN+rVV10
  FREE ENERGIE OF THE ION-ELECTRON SYSTEM (eV)
  ---------------------------------------------------
  free  energy   TOTEN  =      -694.84734059 eV
  energy  without entropy=     -694.84734059  energy(sigma->0) =     -694.84734059
  in kB      -0.14538     0.00618     0.09761     0.05606     0.02937     0.06679
  external pressure =       -0.01 kB  Pullay stress =        0.00 kB
 VOLUME and BASIS-vectors are now :
 -----------------------------------------------------------------------------
  energy-cutoff  :      600.00
  volume of cell :     1325.71
      direct lattice vectors                 reciprocal lattice vectors
     7.791549358 -0.001038255  0.001868585     0.128336343  0.004767963  0.035321254
    -0.493936885 13.300565629 -0.000751744     0.000006261  0.075185890  0.015667173
    -3.421593914 -2.665261432 12.791808502    -0.000018747  0.000003722  0.078170790
  length of vectors
     7.791549651 13.309734041 13.507082888     0.133193624  0.076800902  0.078170792

VASP's OUTCAR for RbTlCl2, relaxed in r2SCAN+D3(BJ)
  FREE ENERGIE OF THE ION-ELECTRON SYSTEM (eV)
  ---------------------------------------------------
  free  energy   TOTEN  =       -88.48359562 eV
  energy  without entropy=      -88.48359562  energy(sigma->0) =      -88.48359562
 Edisp (eV)   -0.37915
  in kB      -0.48462    -0.48462     0.50120     0.00000     0.00000     0.00000
  external pressure =       -0.16 kB  Pullay stress =        0.00 kB
 VOLUME and BASIS-vectors are now :
 -----------------------------------------------------------------------------
  energy-cutoff  :      600.00
  volume of cell :      134.91
      direct lattice vectors                 reciprocal lattice vectors
     4.575409941  0.000000000  0.000000000     0.218559651  0.000000000  0.000000000
     0.000000000  4.575409941  0.000000000     0.000000000  0.218559651  0.000000000
     0.000000000  0.000000000  6.444401452     0.000000000  0.000000000  0.155173449
  length of vectors
     4.575409941  4.575409941  6.444401452     0.218559651  0.218559651  0.155173449

VASP's OUTCAR for RbTlCl2, relaxed in r2SCAN+D4
  FREE ENERGIE OF THE ION-ELECTRON SYSTEM (eV)
  ---------------------------------------------------
  free  energy   TOTEN  =       -88.34089654 eV
  energy  without entropy=      -88.34089654  energy(sigma->0) =      -88.34089654
  Edisp (eV):   -0.23275
  in kB      -0.74469    -0.74469     0.32699     0.00000     0.00000     0.00000
  external pressure =       -0.39 kB  Pullay stress =        0.00 kB
 VOLUME and BASIS-vectors are now :
 -----------------------------------------------------------------------------
  energy-cutoff  :      600.00
  volume of cell :      136.58
      direct lattice vectors                 reciprocal lattice vectors
     4.594358388  0.000000000  0.000000000     0.217658249  0.000000000  0.000000000
     0.000000000  4.594358388  0.000000000     0.000000000  0.217658249  0.000000000
     0.000000000  0.000000000  6.470521191     0.000000000  0.000000000  0.154547056
  length of vectors
     4.594358388  4.594358388  6.470521191     0.217658249  0.217658249  0.154547056

VASP's OUTCAR for RbTlCl2, relaxed in r2SCAN+rVV10
  FREE ENERGIE OF THE ION-ELECTRON SYSTEM (eV)
  ---------------------------------------------------
  free  energy   TOTEN  =       -86.82463009 eV
  energy  without entropy=      -86.82463009  energy(sigma->0) =      -86.82463009
  in kB      -0.48006    -0.48006     0.52310     0.00000     0.00000     0.00000
  external pressure =       -0.15 kB  Pullay stress =        0.00 kB
 VOLUME and BASIS-vectors are now :
 -----------------------------------------------------------------------------
  energy-cutoff  :      600.00
  volume of cell :      133.89
      direct lattice vectors                 reciprocal lattice vectors
     4.563617442  0.000000000  0.000000000     0.219124415  0.000000000  0.000000000
     0.000000000  4.563617442  0.000000000     0.000000000  0.219124415  0.000000000
     0.000000000  0.000000000  6.428558002     0.000000000  0.000000000  0.155555880
  length of vectors
     4.563617442  4.563617442  6.428558002     0.219124415  0.219124415  0.155555880

VASP's OUTCAR for CsTlCl3, relaxed in r2SCAN+D3(BJ)
  FREE ENERGIE OF THE ION-ELECTRON SYSTEM (eV)
  ---------------------------------------------------
  free  energy   TOTEN  =      -424.72366564 eV
  energy  without entropy=     -424.72366564  energy(sigma->0) =     -424.72366564
 Edisp (eV)   -1.85052
  in kB      -0.25056    -0.28790    -0.33178     0.01000    -0.00502    -0.01035
  external pressure =       -0.29 kB  Pullay stress =        0.00 kB
 VOLUME and BASIS-vectors are now :
 -----------------------------------------------------------------------------
  energy-cutoff  :      600.00
  volume of cell :      669.18
      direct lattice vectors                 reciprocal lattice vectors
     7.599925439 -0.002448551  0.005207031     0.131572551 -0.075281103 -0.024179560
     3.783751159  6.611411589  0.005104857     0.000064961  0.151234750 -0.023697447
     3.640837561  2.085401951 13.318808516    -0.000051464 -0.000028534  0.075100327
  length of vectors
     7.599927617  7.617582431 13.964070314     0.153503198  0.153080118  0.075100350

VASP's OUTCAR for CsTlCl3, relaxed in r2SCAN+D4
  FREE ENERGIE OF THE ION-ELECTRON SYSTEM (eV)
  ---------------------------------------------------
  free  energy   TOTEN  =      -424.15740782 eV
  energy  without entropy=     -424.15740782  energy(sigma->0) =     -424.15740782
  Edisp (eV):   -1.27154
  in kB      -0.17059    -0.20692    -0.25954     0.01140    -0.00618    -0.00902
  external pressure =       -0.21 kB  Pullay stress =        0.00 kB
 VOLUME and BASIS-vectors are now :
 -----------------------------------------------------------------------------
  energy-cutoff  :      600.00
  volume of cell :      674.51
      direct lattice vectors                 reciprocal lattice vectors
     7.628000327 -0.002432413  0.007757361     0.131096648 -0.074989618 -0.024193391
     3.797750639  6.636615199  0.008065707     0.000072172  0.150666754 -0.023725271
     3.658757921  2.096765050 13.326585213    -0.000076355 -0.000047537  0.075066420
  length of vectors
     7.628004659  7.646413294 13.977868458     0.152954549  0.152523324  0.075066474

VASP's OUTCAR for CsTlCl3, relaxed in r2SCAN+rVV10
  FREE ENERGIE OF THE ION-ELECTRON SYSTEM (eV)
  ---------------------------------------------------
  free  energy   TOTEN  =      -416.49990351 eV
  energy  without entropy=     -416.49990351  energy(sigma->0) =     -416.49990351
  in kB      -0.40047    -0.43058    -0.35468    -0.01258    -0.02954    -0.03549
  external pressure =       -0.40 kB  Pullay stress =        0.00 kB
 VOLUME and BASIS-vectors are now :
 -----------------------------------------------------------------------------
  energy-cutoff  :      600.00
  volume of cell :      661.27
      direct lattice vectors                 reciprocal lattice vectors
     7.551961047 -0.003604119 -0.003851213     0.132367439 -0.075854437 -0.024113810
     3.765124048  6.572633783 -0.007614086     0.000060461  0.152083842 -0.023765863
     3.617184951  2.079272931 13.315001995     0.000038320  0.000065028  0.075082691
  length of vectors
     7.551962889  7.574677017 13.953375255     0.154455529  0.153929578  0.075082729
